# Powder patterns and thermal motion: Cs16ScGaFeCoH28, polymorph S34

DFT here is VASP in r²SCAN+rVV10.

The nominal charges in Cs16ScGaFeCoH28 are Cs +1, Sc +3, Ga +3, Fe +3, Co +3 and H -1.

Conventional cell of polymorph S34 at 300 K, from DFT's static cell and the learned potential's expansion by zero-point and thermal motion together
| Space group | a (Å) | b | c | α (°) | β | γ |
| --- | --- | --- | --- | --- | --- | --- |
| P1 | 8.421 | 12.623 | 13.183 | 115.2 | 97.8 | 104.9 |

Its highest X-ray peaks from 2θ = 3.1° to 70°, simulated for a wavelength of 1.5406 Å and lines 0.12° wide, each given by the reflection that adds the most at its top, and how far the learned potential's own cell would shift that
| h k l | d (Å) | 2θ (°) | Peak's height (highest = 100) | Shift in 2θ (°) |
| --- | --- | --- | --- | --- |
| 1 −3 1 | 4.076 | 21.78 | 51 | 0.04 |
| −2 2 1 | 3.588 | 24.79 | 54 | 0.01 |
| 2 0 1 | 3.416 | 26.06 | 49 | 0.10 |
| 1 −3 3 | 3.397 | 26.21 | 51 | 0.08 |
| 1 3 −2 | 3.313 | 26.89 | 100 | 0.03 |
| 0 2 2 | 3.214 | 27.74 | 63 | 0.02 |

Mean square displacements in S34 at 300 K, in the learned potential (Å²)
| H | Sc | Fe | Co | Ga | Cs |
| --- | --- | --- | --- | --- | --- |
| 0.0655 | 0.0268 | 0.0228 | 0.0251 | 0.0328 | 0.0471 |

Limits and warnings
Texture, absorption, anomalous scattering and diffuse scattering are left out.
The neutron pattern is the nuclei's alone, with no magnetic lines.
In S34 44% of the rms force at 300 K isn't harmonic, so its values at that temperature and above are rough.
For Ga in S34 44% of the rms force isn't harmonic at 100 K, so that element's motion is rough from there.
No separate long-range electric term is added to the phonons, so the splitting of longitudinal from transverse optical modes is missing at Γ and rough near it.
Ordinary hydrogen gives neutrons a large incoherent background, and the deuteride's strengths would differ.
Fluorescence from Co and Fe would raise the background at this wavelength (copper Kα₁).
